# Thermal conductivity of the lattice: Ti2Si3Se9O, polymorph S2

The DFT runs are in VASP (r²SCAN+rVV10).

The nominal charges in Ti2Si3Se9O are Ti +4, Si +4, Se -2 and O -2.

Thermal conductivity of the lattice of polymorph S2, from three-phonon and isotope scattering in the learned potential (phono3py, relaxation times, with the terms between branches)
| T (K) | Mean over directions (W/(m K)) | Share from coherence between branches |
| --- | --- | --- |
| 100 | 9.66 | 1% |
| 200 | 5.08 | 4% |
| 300 | 3.55 | 6% |
| 600 | 2.00 | 13% |
| 900 | 1.46 | 19% |

At 300 K, in W/(m K)
| Mean | Error bar | Along a | Along b | Along c | Mean with 30 nm grains |
| --- | --- | --- | --- | --- | --- |
| 3.6 | ±1.1 | 9.33 | 0.721 | 0.518 | 2.19 |

Sources of the error bar of S2, added in quadrature
| Source | Arithmetic | Change (W/(m K)) |
| --- | --- | --- |
| Mesh, carried on to an endless one | (3.555 − 3.091)/(∛(117/40) − 1) | 1.079 |
| Range of the constants | 3.206 − 3.091 | 0.115 |
| The potential against DFT, in the particle part | 3.338 × (1.03²/1.02^3.5 − 1) | −0.034 |
| The potential against DFT, in the coherence | 0.217 × (1/√1.02 − 1) | −0.002 |

Diffusivity κ/C and effusivity √(κC) of S2, from the mean conductivity and the harmonic heat capacity
| T (K) | κ (W/(m K)) | C (MJ/(m³ K)) | Diffusivity (mm²/s) | Effusivity (W √s/(m² K)) |
| --- | --- | --- | --- | --- |
| 100 | 9.66 | 0.954 | 10.1 | 3040 |
| 300 | 3.55 | 1.55 | 2.29 | 2350 |
| 600 | 2.00 | 1.70 | 1.17 | 1840 |

The modes of S2 at 300 K, with medians weighted by the heat carried as particles
| Median frequency (THz) | Speed (km/s) | Lifetime (ps) | Mean free path (nm) |
| --- | --- | --- | --- |
| 1.8 | 1.72 | 11 | 19 |

Anharmonicity of S2
| T (K) | Width ÷ frequency, capped at 100%, mean by heat capacity | Heat capacity in overdamped modes | Anharmonic share of the rms force |
| --- | --- | --- | --- |
| 100 | 0.3% | 0.0% | 17% |
| 300 | 1.1% | 0.0% | 21% |
| 600 | 2.3% | 0.0% | 28% |

The potential's forces over r²SCAN+rVV10's, in a shaken cell of S2
| Part | Ratio | Rms miss |
| --- | --- | --- |
| Harmonic | 1.02 | 3% |
| Anharmonic | 1.03 | 4% |

Limits and warnings
The bar is the mean's alone, and covers the mesh and the range of the third-order constants, and the potential's difference from DFT. It doesn't cover the harmonic supercell's size, four-phonon scattering, the shift of frequencies with temperature or defects, which may matter more.
Along the cell's longest repeat S2 conducts 0.617 W/(m K) at 300 K on the main mesh, and 0.106 on the coarser one. The main mesh is fine along that line and coarse across it, which can overstate the sound waves that run that way. So that value and the anisotropy aren't converged.
In S2 a coarser mesh changes the value at 300 K by −13%, so it isn't converged to better than that.
No separate long-range electric term is added to the phonons, so the splitting of longitudinal from transverse optical modes is missing at Γ and rough near it.
The values are for a perfect crystal, and assume that the phase survives at each temperature.

Wall time and hardware
The test of anharmonicity, the third-order constants and phono3py's three runs, in the learned potential, for S2 (45 atoms in the cell): 1,041 s on one H100 and 20 CPU cores, both shared with up to five other calculations.
Three self-consistent points with forces in r²SCAN+rVV10 (VASP, without symmetry), for S2 (45 atoms in the cell): 32 min on 16 CPU cores.
